# Phonons of ZnO in DFT: Mg5Zn8Sn5O4F28

Calculated with VASP (r²SCAN+rVV10) and phonopy.

## The displacements

| Run | Atom | Displacement (Å) | Energy above the undisplaced cell (meV) | Restoring force over displacement (eV/Å²) | Electronic steps |
| --- | --- | --- | --- | --- | --- |
| 1 | O 1 | 0.0161 −0.0056 0.0104 | 3.34 | 12.944 | 12 |
| 2 | O 1 | 0.0161 −0.0056 −0.0104 | 3.55 | 13.402 | 11 |
| 3 | Zn 33 | 0.0161 −0.0056 0.0104 | 3.19 | 11.364 | 14 |
| 4 | Zn 33 | 0.0161 −0.0056 −0.0104 | 3.04 | 10.843 | 12 |
| 5 | O 1 | −0.0161 0.0056 −0.0104 | 3.49 | 12.980 | 19 |
| 6 | O 1 | −0.0161 0.0056 0.0104 | 3.34 | 12.557 | 15 |
| 7 | Zn 33 | −0.0161 0.0056 −0.0104 | 2.97 | 11.116 | 17 |
| 8 | Zn 33 | −0.0161 0.0056 0.0104 | 3.10 | 11.570 | 13 |

## The run that the report quotes

```
DAV:   5    -0.562523614970E+03    0.23787E-02   -0.21971E-02  9312   0.284E+00    0.135E-01
DAV:   6    -0.562523910037E+03   -0.29507E-03   -0.14669E-02  7896   0.192E+00    0.623E-02
DAV:   7    -0.562523912422E+03   -0.23851E-05   -0.14868E-03  7224   0.614E-01    0.294E-02
DAV:   8    -0.562523808840E+03    0.10358E-03   -0.35384E-04  8832   0.211E-01    0.192E-02
DAV:   9    -0.562523772897E+03    0.35943E-04   -0.11666E-04  7984   0.217E-01    0.153E-02
DAV:  10    -0.562523667423E+03    0.10547E-03   -0.51108E-05  6840   0.165E-01    0.408E-03
DAV:  11    -0.562523668688E+03   -0.12648E-05   -0.12422E-05  5384   0.612E-02
   1 F= -.56252367E+03 E0= -.56252367E+03  d E =-.146048E-26
```

```
  FREE ENERGIE OF THE ION-ELECTRON SYSTEM (eV)
  ---------------------------------------------------
  free  energy   TOTEN  =      -562.52366869 eV

  energy  without entropy=     -562.52366869  energy(sigma->0) =     -562.52366869
 POSITION                                       TOTAL-FORCE (eV/Angst)
 -----------------------------------------------------------------------------------
      8.09456     -0.93841     -4.58623        -0.220231      0.079379      0.134139
     11.30978     -0.93281     -4.57584         0.024825      0.003015      0.006768
      6.46273      1.86563      0.62289         0.002805      0.000713      0.002131
      9.69409      1.86563      0.62289        -0.001585     -0.001299      0.002241
      4.84705      4.66407     -4.57584         0.002494     -0.004022      0.003471
      8.07841      4.66407     -4.57584        -0.001361      0.000238      0.001910
      6.46273      1.86563     -4.57584         0.007826     -0.013816      0.004266
      9.69409      1.86563     -4.57584        -0.001310      0.003679      0.005708
     12.92546      1.86563     -4.57584         0.002106      0.002595      0.003586
     16.15682      1.86563     -4.57584        -0.000432      0.007178      0.005322
      3.23136      7.46252     -4.57584         0.006759     -0.019816      0.006394
      4.84705     -0.93281      0.62289         0.003305     -0.001915      0.001684
     11.30978      4.66407     -4.57584         0.002134     -0.001042      0.000979
     12.92546     -3.73126      0.62289         0.021268     -0.001314      0.003907
      8.07841     -0.93281      0.62289        -0.001546     -0.000430     -0.000166
     11.30978     -0.93281      0.62289         0.002742     -0.001299      0.000611
      9.69410     -1.86563     -1.97647        -0.004107      0.001764      0.004342
     12.92546     -1.86563     -1.97647         0.001061     -0.000417      0.006555
     16.15683     -1.86563     -1.97647        -0.003225      0.004160     -0.000509
      3.23137      3.73126     -1.97647         0.001433      0.002012      0.001926
      6.46273      3.73126     -1.97647         0.001184     -0.002202      0.002213
      9.69410      3.73126     -1.97647        -0.002303     -0.002751      0.002194
      8.07841      0.93281     -1.97647        -0.003065     -0.011843     -0.010200
     11.30978      0.93281     -1.97647        -0.000546      0.000507      0.003887
     14.54114      0.93281     -1.97647         0.001067      0.000941      0.004005
      9.69410      3.73126     -7.17521        -0.002092      0.001134      0.003454
     12.92546      3.73126     -7.17521         0.001267     -0.000335      0.005879
      6.46273     -1.86563      3.22226        -0.002729     -0.000040      0.005017
     12.92546      3.73126     -1.97647         0.004095     -0.001535      0.000236
      6.46273     -1.86563     -1.97647         0.010545      0.007972     -0.013011
      9.69410     -1.86563      3.22226         0.009741     -0.006969     -0.022763
      4.84705      0.93281     -1.97647         0.005366     -0.002485     -0.000235
      8.07841     -0.93281     -2.60002         0.003324     -0.005982     -0.059844
     11.30978     -0.93281     -2.60002        -0.006633     -0.003037     -0.010780
     14.54114     -0.93281     -2.60002        -0.004483     -0.004406     -0.004205
      1.61568      4.66407     -2.60002        -0.006038     -0.004529     -0.002671
      4.84705      4.66407     -2.60002        -0.007920     -0.002579     -0.003398
      8.07841      4.66407     -2.60002        -0.004365     -0.002004     -0.002580
      6.46273      1.86563     -2.60002        -0.009900      0.000684      0.000589
      9.69409      1.86563     -2.60002        -0.001249     -0.000636     -0.005565
     12.92546      1.86563     -2.60002        -0.007344     -0.002932     -0.003441
      8.07841      4.66407     -7.79875        -0.004970     -0.009045     -0.003473
     11.30978      4.66407     -7.79875        -0.005366     -0.002540     -0.009487
      4.84705     -0.93281      2.59871        -0.006053     -0.003048     -0.004681
     11.30978      4.66407     -2.60002        -0.006081      0.004554      0.000024
      4.84705     -0.93281     -2.60002        -0.013440     -0.000745      0.002015
      8.07841     -0.93281      2.59871         0.000710     -0.005256      0.003227
      3.23136      1.86563     -2.60002        -0.013301     -0.005405      0.000710
      9.69410     -1.86563     -0.00066         0.006055      0.003077     -0.001598
     12.92546     -1.86563     -0.00066         0.000772      0.007493     -0.007148
      8.07841      0.93281     -5.19939         0.013592     -0.010211     -0.004631
     11.30978      0.93281     -5.19939         0.003857     -0.003569     -0.002083
      6.46273      3.73126     -0.00066         0.003736      0.002038     -0.002834
      9.69410      3.73126     -0.00066         0.012523      0.006066     -0.002453
      8.07841      0.93281     -0.00066         0.006027      0.003412      0.002539
     11.30978      0.93281     -0.00066         0.005810      0.004129     -0.003072
      6.46273      3.73126     -5.19939         0.005214      0.007561     -0.004389
      9.69410      3.73126     -5.19939         0.007230      0.001929     -0.002926
     12.92546      3.73126     -5.19939         0.000516      0.000076     -0.005495
     14.54114     -4.66407     -0.00066         0.046213      0.019629      0.003697
      4.84705      6.52970     -5.19939         0.000561      0.006847     -0.001094
      6.46273     -1.86563     -0.00066         0.005818      0.004528      0.003153
      1.61568      0.93281     -0.00066         0.108315     -0.054599     -0.043952
      4.84705      0.93281     -0.00066        -0.000624      0.006742     -0.000091
 -----------------------------------------------------------------------------------
    total drift:                                0.004527     -0.004749      0.040543
```

## Frequencies at the wave vectors that the supercell holds, in THz

(0.500, 0.000, 0.000): 2.47 3.65 3.88 4.96 7.06 7.76 13.19 13.21 14.51 14.84 16.28 16.55

(0.375, −0.250, 0.000): 2.78 2.80 4.05 5.12 5.88 7.29 12.51 13.26 14.36 15.28 15.62 16.81

(−0.375, −0.250, 0.500): 2.81 2.81 4.75 4.75 7.75 7.75 13.30 13.30 15.11 15.11 16.15 16.15

(0.250, 0.000, 0.500): 2.88 2.88 3.45 3.45 6.50 6.50 13.29 13.29 13.56 13.56 16.61 16.61

(0.125, −0.250, 0.500): 2.97 2.97 3.34 3.34 6.12 6.12 13.19 13.19 13.49 13.49 16.59 16.59

(0.000, 0.500, 0.500): 3.16 3.16 3.38 3.38 8.02 8.02 13.65 13.65 13.90 13.90 16.53 16.53

(0.250, 0.500, 0.000): 3.50 3.69 4.86 4.89 6.61 7.29 13.14 14.06 14.79 15.11 15.67 16.46
